# Phonons of Au in DFT: Cs2KZn6H12Au3N6O30

Calculated with VASP (r²SCAN+rVV10) and phonopy.

## The displacements

| Run | Atom | Displacement (Å) | Energy above the undisplaced cell (meV) | Restoring force over displacement (eV/Å²) | Electronic steps |
| --- | --- | --- | --- | --- | --- |
| 1 | Au 1 | −0.0047 −0.0189 −0.0047 | 1.23 | 6.080 | 9 |
| 2 | Au 1 | 0.0047 0.0189 0.0047 | 1.23 | 6.103 | 9 |

## The run that the report quotes

```
DAV:   3    -0.133454559903E+04   -0.18280E-01   -0.39256E-01 22796   0.296E+00    0.123E+00
DAV:   4    -0.133452301640E+04    0.22583E-01   -0.93340E-02 22792   0.198E+00    0.185E-01
DAV:   5    -0.133452383312E+04   -0.81672E-03   -0.37565E-03 22934   0.471E-01    0.103E-01
DAV:   6    -0.133452396319E+04   -0.13007E-03   -0.23660E-04 24232   0.104E-01    0.297E-02
DAV:   7    -0.133452399073E+04   -0.27539E-04   -0.19019E-05 19968   0.285E-02    0.104E-02
DAV:   8    -0.133452399487E+04   -0.41366E-05   -0.12908E-06  8888   0.113E-02    0.751E-03
DAV:   9    -0.133452399512E+04   -0.25792E-06   -0.10597E-06  8120   0.749E-03
   1 F= -.13345240E+04 E0= -.13345023E+04  d E =-.434809E-01
```

```
  FREE ENERGIE OF THE ION-ELECTRON SYSTEM (eV)
  ---------------------------------------------------
  free  energy   TOTEN  =     -1334.52399512 eV

  energy  without entropy=    -1334.48051421  energy(sigma->0) =    -1334.50225467
 POSITION                                       TOTAL-FORCE (eV/Angst)
 -----------------------------------------------------------------------------------
     -6.14942      0.01886      0.00471        -0.027092     -0.115928     -0.027092
     -6.15414      2.05138      2.05138        -0.001949      0.023516      0.027302
     -2.05138    -10.25690      2.05138         0.000036     -0.000800     -0.001634
     -2.05138     -8.20552      4.10276        -0.000064      0.001438     -0.000064
     -2.05138      0.00000      0.00000         0.000388     -0.000865     -0.000008
     -4.10276      0.00000      2.05138         0.009497     -0.007897      0.009497
     -6.15414     -6.15414      2.05138        -0.000031     -0.001205      0.000853
     -6.15414     -4.10276      4.10276        -0.000959      0.011930     -0.017645
     -6.15414      4.10276      0.00000         0.000216      0.005241      0.000216
     -2.05138     -8.20552     -0.00000         0.024798      0.021928     -0.001488
     -4.10276     -8.20552      2.05138        -0.000702      0.000504     -0.000702
     -4.10276     -6.15414      4.10276        -0.000455     -0.006734     -0.000649
     -4.10276      2.05138      0.00000         0.027302      0.023516     -0.001949
     -6.15414     -4.10276     -0.00000         0.000086      0.005245      0.000086
     -6.15414     -2.05138      2.05138        -0.000681      0.011644     -0.016443
     -4.10276     -6.15414     -0.00000         0.000853     -0.001205     -0.000031
     -4.10276     -4.10276      2.05138        -0.000163      0.000977     -0.000163
     -4.10276     -2.05138      4.10276         0.000507     -0.000864     -0.001996
     -2.05138     -6.15414      2.05138        -0.000649     -0.006734     -0.000455
     -2.05138     -4.10276      4.10276        -0.000848      0.000618     -0.000848
     -4.10276    -10.25690      4.10276        -0.001634     -0.000800      0.000036
     -6.15414      0.00000      4.10276        -0.000008     -0.000865      0.000388
     -2.05138    -12.30827      4.10276         0.009123     -0.007299      0.009123
     -2.05138     -4.10276     -0.00000        -0.017645      0.011930     -0.000959
     -6.15414     -8.20552      4.10276        -0.001488      0.021928      0.024798
     -4.10276     -2.05138     -0.00000        -0.016443      0.011644     -0.000681
     -2.05138     -2.05138      2.05138        -0.001996     -0.000864      0.000507
 -----------------------------------------------------------------------------------
    total drift:                                0.000387      0.000217      0.000387
```

## Frequencies at the wave vectors that the supercell holds, in THz

(0.333, 0.333, 0.333): 1.43 1.43 3.74

(0.111, 0.444, 0.111): 1.51 1.83 4.00

(0.111, −0.222, −0.222): 1.73 1.73 3.52

(0.000, 0.333, −0.333): 2.00 3.40 3.49

(0.444, −0.222, 0.444): 2.21 2.90 3.95

Further known sources of error: the electrons' incomplete convergence; the form of the fit or interpolation.
